# Tests for magnetic moments: Mn2Si3S9O

The nominal charges in Mn2Si3S9O are Mn +4, Si +4, S -2 and O -2.

Our DFT code, spin-polarised r²SCAN+U with U in eV of Mn 3.35, polymorph F1 (state F1-1), seeded moments: free atoms (some lines and columns)
Crystal: 15 atoms, lattice volume = 340.937 Å³
Starting moments: Σ|m| = 6 μB on 2 of 15 sites
SCF iter   1: F=-18098.458921 eV  dr2=3.99e2  M=2.929 μB ∫|m|=3.351 μB
SCF iter   2: F=-18436.740347 eV  dr2=2.94e1  M=10.000 μB ∫|m|=10.005 μB
SCF iter   7: F=-18455.972975 eV  dr2=2.73e-2  M=10.000 μB ∫|m|=10.070 μB
SCF iter  13: F=-18455.978903 eV  dr2=2.49e-6  M=10.000 μB ∫|m|=10.071 μB
SCF converged after 13 iterations
Magnetization: 10.0000 μB (56.0000 up, 46.0000 down)
Absolute magnetization: 10.0709 μB (∫|ρ↑−ρ↓|, with the PAW one-centre terms)
E sigma→0 (E₀):  -18455.978903 eV

Our DFT code, spin-polarised r²SCAN+U with U in eV of Mn 3.35, polymorph F1 (state F1-1), seeded moments: nominal charges (some lines and columns)
Crystal: 15 atoms, lattice volume = 340.937 Å³
Starting moments: Σ|m| = 5.7 μB on 2 of 15 sites
SCF iter   1: dr2=3.40e2  M=3.347 μB ∫|m|=3.875 μB
SCF iter   2: dr2=5.21e1  M=7.901 μB ∫|m|=8.121 μB
SCF iter   9: dr2=3.02e-2  M=10.000 μB ∫|m|=10.096 μB
SCF iter  17: F=-18455.978902 eV  dr2=7.38e-6  M=10.000 μB ∫|m|=10.071 μB
SCF converged after 17 iterations
Magnetization: 10.0000 μB (56.0000 up, 46.0000 down)
Absolute magnetization: 10.0710 μB (∫|ρ↑−ρ↓|, with the PAW one-centre terms)
E sigma→0 (E₀):  -18455.978902 eV

Our DFT code, spin-polarised r²SCAN+U with U in eV of Mn 3.35, polymorph F1 (state F1-1), seeded moments: last state (some lines and columns)
Crystal: 15 atoms, lattice volume = 340.937 Å³
Starting moments: Σ|m| = 9.44 μB on 2 of 15 sites
SCF iter   1: dr2=1.02e2  M=7.774 μB ∫|m|=7.828 μB
SCF iter   2: dr2=9.53e0  M=10.000 μB ∫|m|=10.006 μB
SCF iter   7: dr2=3.38e-2  M=10.000 μB ∫|m|=10.074 μB
SCF iter  13: F=-18455.978901 eV  dr2=7.39e-6  M=10.000 μB ∫|m|=10.071 μB
SCF converged after 13 iterations
Magnetization: 10.0000 μB (56.0000 up, 46.0000 down)
Absolute magnetization: 10.0709 μB (∫|ρ↑−ρ↓|, with the PAW one-centre terms)
E sigma→0 (E₀):  -18455.978901 eV

Our DFT code, spin-polarised r²SCAN+U with U in eV of Mn 3.3, polymorph F2 (state F2-1), seeded moments: free atoms (some lines and columns)
Crystal: 30 atoms, lattice volume = 677.469 Å³
Starting moments: Σ|m| = 12 μB on 4 of 30 sites
SCF iter   1: F=-36155.883136 eV  dr2=8.43e2  M=5.290 μB ∫|m|=6.282 μB
SCF iter   2: F=-36869.941976 eV  dr2=6.31e1  M=20.000 μB ∫|m|=20.011 μB
SCF iter   7: F=-36911.742153 eV  dr2=5.13e-2  M=20.000 μB ∫|m|=20.140 μB
SCF iter  12: F=-36911.753177 eV  dr2=2.68e-5  M=20.000 μB ∫|m|=20.141 μB
SCF converged after 12 iterations
Magnetization: 20.0000 μB (112.0000 up, 92.0000 down)
Absolute magnetization: 20.1414 μB (∫|ρ↑−ρ↓|, with the PAW one-centre terms)
E sigma→0 (E₀):  -36911.753177 eV

Our DFT code, spin-polarised r²SCAN+U with U in eV of Mn 3.3, polymorph F2 (state F2-1), seeded moments: nominal charges (some lines and columns)
Crystal: 30 atoms, lattice volume = 677.469 Å³
Starting moments: Σ|m| = 11.4 μB on 4 of 30 sites
SCF iter   1: dr2=7.08e2  M=6.903 μB ∫|m|=7.538 μB
SCF iter   2: dr2=1.19e2  M=15.437 μB ∫|m|=16.021 μB
SCF iter   9: dr2=5.82e-2  M=20.000 μB ∫|m|=20.190 μB
SCF iter  17: F=-36911.753179 eV  dr2=1.32e-5  M=20.000 μB ∫|m|=20.142 μB
SCF converged after 17 iterations
Magnetization: 20.0000 μB (112.0000 up, 92.0000 down)
Absolute magnetization: 20.1415 μB (∫|ρ↑−ρ↓|, with the PAW one-centre terms)
E sigma→0 (E₀):  -36911.753179 eV

Our DFT code, spin-polarised r²SCAN+U with U in eV of Mn 3.3, polymorph F2 (state F2-1), seeded moments: last state (some lines and columns)
Crystal: 30 atoms, lattice volume = 677.469 Å³
Starting moments: Σ|m| = 18.93 μB on 4 of 30 sites
SCF iter   1: dr2=2.45e2  M=14.184 μB ∫|m|=14.728 μB
SCF iter   2: dr2=1.97e1  M=20.000 μB ∫|m|=20.018 μB
SCF iter   7: dr2=7.34e-2  M=20.000 μB ∫|m|=20.147 μB
SCF iter  13: F=-36911.753177 eV  dr2=1.89e-5  M=20.000 μB ∫|m|=20.141 μB
SCF converged after 13 iterations
Magnetization: 20.0000 μB (112.0000 up, 92.0000 down)
Absolute magnetization: 20.1415 μB (∫|ρ↑−ρ↓|, with the PAW one-centre terms)
E sigma→0 (E₀):  -36911.753177 eV

Our DFT code, spin-polarised r²SCAN+U with U in eV of Mn 3.39, polymorph F3-2, seeded moments: free atoms (some lines and columns)
Crystal: 60 atoms, lattice volume = 1381.915 Å³
Starting moments: Σ|m| = 24 μB on 8 of 60 sites
SCF iter   1: F=-72056.482174 eV  dr2=1.96e3  M=9.876 μB ∫|m|=11.912 μB
SCF iter   2: F=-73645.043657 eV  dr2=2.34e2  M=34.826 μB ∫|m|=37.268 μB
SCF iter   8: F=-73823.129736 eV  dr2=1.99e-1  M=40.000 μB ∫|m|=40.330 μB
SCF iter  15: F=-73823.209869 eV  dr2=1.95e-5  M=40.000 μB ∫|m|=40.305 μB
SCF converged after 15 iterations
Magnetization: 40.0000 μB (224.0000 up, 184.0000 down)
Absolute magnetization: 40.3057 μB (∫|ρ↑−ρ↓|, with the PAW one-centre terms)
E sigma→0 (E₀):  -73823.209869 eV

Our DFT code, spin-polarised r²SCAN+U with U in eV of Mn 3.39, polymorph F3-2, seeded moments: nominal charges (some lines and columns)
Crystal: 60 atoms, lattice volume = 1381.915 Å³
Starting moments: Σ|m| = 22.8 μB on 8 of 60 sites
SCF iter   1: dr2=1.76e3  M=11.292 μB ∫|m|=13.728 μB
SCF iter   2: dr2=3.38e2  M=30.011 μB ∫|m|=31.084 μB
SCF iter  10: F=-73822.939635 eV  dr2=1.80e-1  M=40.000 μB ∫|m|=40.390 μB
SCF iter  18: F=-73823.209871 eV  dr2=1.03e-5  M=40.000 μB ∫|m|=40.305 μB
SCF converged after 18 iterations
Magnetization: 40.0000 μB (224.0000 up, 184.0000 down)
Absolute magnetization: 40.3058 μB (∫|ρ↑−ρ↓|, with the PAW one-centre terms)
E sigma→0 (E₀):  -73823.209871 eV

Our DFT code, spin-polarised r²SCAN+U with U in eV of Mn 3.39, polymorph F3-2, seeded moments: last state (some lines and columns)
Crystal: 60 atoms, lattice volume = 1381.915 Å³
Starting moments: Σ|m| = 37.8 μB on 8 of 60 sites
SCF iter   1: dr2=8.20e2  M=25.233 μB ∫|m|=25.748 μB
SCF iter   2: dr2=5.45e1  M=40.000 μB ∫|m|=40.053 μB
SCF iter   8: dr2=1.65e-2  M=40.000 μB ∫|m|=40.317 μB
SCF iter  14: F=-73823.209871 eV  dr2=1.25e-5  M=40.000 μB ∫|m|=40.305 μB
SCF converged after 14 iterations
Magnetization: 40.0000 μB (224.0000 up, 184.0000 down)
Absolute magnetization: 40.3053 μB (∫|ρ↑−ρ↓|, with the PAW one-centre terms)
E sigma→0 (E₀):  -73823.209871 eV

Our DFT code, spin-polarised r²SCAN+U with U in eV of Mn 3.41, polymorph F3 (state F3-1), seeded moments: free atoms (some lines and columns)
Crystal: 60 atoms, lattice volume = 1374.866 Å³
Starting moments: Σ|m| = 24 μB on 8 of 60 sites
SCF iter   1: F=-72291.175576 eV  dr2=1.71e3  M=10.247 μB ∫|m|=12.418 μB
SCF iter   2: F=-73730.348376 eV  dr2=1.38e2  M=39.982 μB ∫|m|=40.027 μB
SCF iter   7: F=-73823.404564 eV  dr2=9.82e-2  M=40.000 μB ∫|m|=40.315 μB
SCF iter  13: F=-73823.424927 eV  dr2=9.61e-6  M=40.000 μB ∫|m|=40.314 μB
SCF converged after 13 iterations
Magnetization: 40.0000 μB (224.0000 up, 184.0000 down)
Absolute magnetization: 40.3148 μB (∫|ρ↑−ρ↓|, with the PAW one-centre terms)
E sigma→0 (E₀):  -73823.424927 eV

Our DFT code, spin-polarised r²SCAN+U with U in eV of Mn 3.41, polymorph F3 (state F3-1), seeded moments: nominal charges (some lines and columns)
Crystal: 60 atoms, lattice volume = 1374.866 Å³
Starting moments: Σ|m| = 22.8 μB on 8 of 60 sites
SCF iter   1: dr2=1.49e3  M=12.480 μB ∫|m|=14.453 μB
SCF iter   2: dr2=2.54e2  M=31.206 μB ∫|m|=31.925 μB
SCF iter   9: dr2=1.06e-1  M=40.000 μB ∫|m|=40.398 μB
SCF iter  17: F=-73823.424923 eV  dr2=2.18e-5  M=40.000 μB ∫|m|=40.315 μB
SCF converged after 17 iterations
Magnetization: 40.0000 μB (224.0000 up, 184.0000 down)
Absolute magnetization: 40.3149 μB (∫|ρ↑−ρ↓|, with the PAW one-centre terms)
E sigma→0 (E₀):  -73823.424923 eV

Our DFT code, spin-polarised r²SCAN+U with U in eV of Mn 3.41, polymorph F3 (state F3-1), seeded moments: last state (some lines and columns)
Crystal: 60 atoms, lattice volume = 1374.866 Å³
Starting moments: Σ|m| = 37.77 μB on 8 of 60 sites
SCF iter   1: dr2=5.04e2  M=28.502 μB ∫|m|=29.017 μB
SCF iter   2: dr2=3.88e1  M=40.000 μB ∫|m|=40.038 μB
SCF iter   7: dr2=1.52e-1  M=40.000 μB ∫|m|=40.325 μB
SCF iter  13: F=-73823.424922 eV  dr2=2.42e-5  M=40.000 μB ∫|m|=40.314 μB
SCF converged after 13 iterations
Magnetization: 40.0000 μB (224.0000 up, 184.0000 down)
Absolute magnetization: 40.3147 μB (∫|ρ↑−ρ↓|, with the PAW one-centre terms)
E sigma→0 (E₀):  -73823.424922 eV
